# A comparison of methods: Rb3Er2Cl3O12 (part 2 of 2)

The nominal charges in Rb3Er2Cl3O12 are Rb +1, Er +3, Cl +5 and O -2.

VASP's OUTCAR for polymorph S1, relaxed in r2SCAN+rVV10
  FREE ENERGIE OF THE ION-ELECTRON SYSTEM (eV)
  ---------------------------------------------------
  free  energy   TOTEN  =      -466.66700183 eV
  energy  without entropy=     -466.66565718  energy(sigma->0) =     -466.66632950
  in kB      -2.33094    -2.23478    -1.31493     0.04144    -0.00465     0.02265
  external pressure =       -1.96 kB  Pullay stress =        0.00 kB
 VOLUME and BASIS-vectors are now :
 -----------------------------------------------------------------------------
  energy-cutoff  :      600.00
  volume of cell :      798.74
      direct lattice vectors                 reciprocal lattice vectors
     6.274360822  0.001230242  0.001187854     0.159376621  0.001519229  0.009850774
    -0.059952468  6.300938587 -0.001781488    -0.000034411  0.158711103  0.017389332
    -1.227670899 -2.213941820 20.204048520    -0.000009373  0.000013905  0.049495985
  length of vectors
     6.274361055  6.301224052 20.362030616     0.159687987  0.159660904  0.049495988

VASP's OUTCAR for polymorph S6, relaxed in r2SCAN+D3(BJ)
  FREE ENERGIE OF THE ION-ELECTRON SYSTEM (eV)
  ---------------------------------------------------
  free  energy   TOTEN  =      -477.98461798 eV
  energy  without entropy=     -477.96039955  energy(sigma->0) =     -477.97250877
 Edisp (eV)   -2.49924
  in kB      -1.95593    -1.91318    -1.50038     0.00632    -0.13614    -0.04137
  external pressure =       -1.79 kB  Pullay stress =        0.00 kB
 VOLUME and BASIS-vectors are now :
 -----------------------------------------------------------------------------
  energy-cutoff  :      600.00
  volume of cell :      801.85
      direct lattice vectors                 reciprocal lattice vectors
     6.246135947  0.000076912 -0.000880877     0.160100806  0.000156011  0.012951848
    -0.005703359  6.269742319 -0.005021620    -0.000000573  0.159504089  0.009865593
    -1.655277452 -1.266513072 20.476525934     0.000006887  0.000039123  0.048839386
  length of vectors
     6.246136009  6.269746924 20.582325261     0.160623917  0.159808900  0.048839402

VASP's OUTCAR for polymorph S6, relaxed in r2SCAN+D4
  FREE ENERGIE OF THE ION-ELECTRON SYSTEM (eV)
  ---------------------------------------------------
  free  energy   TOTEN  =      -477.19035724 eV
  energy  without entropy=     -477.16595770  energy(sigma->0) =     -477.17815747
  Edisp (eV):   -1.69259
  in kB      -0.63668    -0.76331    -0.94789     0.00601    -0.07011    -0.03338
  external pressure =       -0.78 kB  Pullay stress =        0.00 kB
 VOLUME and BASIS-vectors are now :
 -----------------------------------------------------------------------------
  energy-cutoff  :      600.00
  volume of cell :      807.34
      direct lattice vectors                 reciprocal lattice vectors
     6.246868850  0.000986218 -0.001306273     0.160082870  0.000135830  0.012881528
    -0.004792072  6.272473527 -0.006588062    -0.000023113  0.159437060  0.009843038
    -1.657034406 -1.272370933 20.605913652     0.000010141  0.000050983  0.048533721
  length of vectors
     6.246869064  6.272478817 20.711551566     0.160600366  0.159740608  0.048533749

VASP's OUTCAR for polymorph S6, relaxed in r2SCAN+rVV10
  FREE ENERGIE OF THE ION-ELECTRON SYSTEM (eV)
  ---------------------------------------------------
  free  energy   TOTEN  =      -466.62563595 eV
  energy  without entropy=     -466.62098189  energy(sigma->0) =     -466.62330892
  in kB      -2.42438    -2.06137    -1.69522    -0.03738    -0.02389    -0.03998
  external pressure =       -2.06 kB  Pullay stress =        0.00 kB
 VOLUME and BASIS-vectors are now :
 -----------------------------------------------------------------------------
  energy-cutoff  :      600.00
  volume of cell :      791.48
      direct lattice vectors                 reciprocal lattice vectors
     6.240708936  0.000735830  0.000999765     0.160236089  0.000161877  0.013090612
    -0.006514057  6.258953913  0.002338107    -0.000020424  0.159767388  0.009900708
    -1.654065307 -1.255848613 20.262173512    -0.000007904 -0.000018444  0.049351259
  length of vectors
     6.240709060  6.258957740 20.368327452     0.160770005  0.160073866  0.049351263

VASP's OUTCAR for polymorph S5, relaxed in r2SCAN+D3(BJ)
  FREE ENERGIE OF THE ION-ELECTRON SYSTEM (eV)
  ---------------------------------------------------
  free  energy   TOTEN  =      -477.99145694 eV
  energy  without entropy=     -477.96659132  energy(sigma->0) =     -477.97902413
 Edisp (eV)   -2.49703
  in kB      -1.75506    -1.63600    -1.43928    -0.08008     0.06230    -0.01929
  external pressure =       -1.61 kB  Pullay stress =        0.00 kB
 VOLUME and BASIS-vectors are now :
 -----------------------------------------------------------------------------
  energy-cutoff  :      600.00
  volume of cell :      804.27
      direct lattice vectors                 reciprocal lattice vectors
     6.234787426 -0.002161410 -0.002920507     0.160395120  0.000827528  0.009481283
    -0.032393351  6.270865828  0.000676859     0.000056958  0.159467520  0.003577044
    -1.213638620 -0.461007003 20.571393607     0.000022769 -0.000005129  0.048612422
  length of vectors
     6.234788485  6.270949531 20.612318673     0.160677236  0.159507644  0.048612428

VASP's OUTCAR for polymorph S5, relaxed in r2SCAN+D4
  FREE ENERGIE OF THE ION-ELECTRON SYSTEM (eV)
  ---------------------------------------------------
  free  energy   TOTEN  =      -477.19546984 eV
  energy  without entropy=     -477.17094914  energy(sigma->0) =     -477.18320949
  Edisp (eV):   -1.68945
  in kB      -1.49948    -1.37723    -1.17114    -0.05685     0.08103    -0.00573
  external pressure =       -1.35 kB  Pullay stress =        0.00 kB
 VOLUME and BASIS-vectors are now :
 -----------------------------------------------------------------------------
  energy-cutoff  :      600.00
  volume of cell :      809.01
      direct lattice vectors                 reciprocal lattice vectors
     6.242657814  0.000001688 -0.002008471     0.160191214  0.000767555  0.009426781
    -0.030257348  6.279287820  0.002892201     0.000001086  0.159252118  0.003509683
    -1.212341164 -0.454836141 20.638595762     0.000015589 -0.000022242  0.048453334
  length of vectors
     6.242658137  6.279361384 20.679175081     0.160470179  0.159290787  0.048453342

VASP's OUTCAR for polymorph S5, relaxed in r2SCAN+rVV10
  FREE ENERGIE OF THE ION-ELECTRON SYSTEM (eV)
  ---------------------------------------------------
  free  energy   TOTEN  =      -466.64228297 eV
  energy  without entropy=     -466.61745523  energy(sigma->0) =     -466.62986910
  in kB      -1.47543    -1.50844    -1.53999    -0.11333    -0.05671     0.01262
  external pressure =       -1.51 kB  Pullay stress =        0.00 kB
 VOLUME and BASIS-vectors are now :
 -----------------------------------------------------------------------------
  energy-cutoff  :      600.00
  volume of cell :      791.35
      direct lattice vectors                 reciprocal lattice vectors
     6.223914451 -0.005315779 -0.000818490     0.160672382  0.000637293  0.009499744
    -0.024824670  6.255744021  0.000199817     0.000137008  0.159853515  0.003642206
    -1.199886393 -0.462071464 20.325081559     0.000006469 -0.000001546  0.049200641
  length of vectors
     6.223916775  6.255793280 20.365710834     0.160954235  0.159895062  0.049200642

VASP's OUTCAR for polymorph S4, relaxed in r2SCAN+D3(BJ)
  FREE ENERGIE OF THE ION-ELECTRON SYSTEM (eV)
  ---------------------------------------------------
  free  energy   TOTEN  =      -478.00987301 eV
  energy  without entropy=     -477.98347380  energy(sigma->0) =     -477.99667341
 Edisp (eV)   -2.50704
  in kB      -2.62956    -2.74799    -1.76799     0.06595     0.09333     0.05673
  external pressure =       -2.38 kB  Pullay stress =        0.00 kB
 VOLUME and BASIS-vectors are now :
 -----------------------------------------------------------------------------
  energy-cutoff  :      600.00
  volume of cell :      799.05
      direct lattice vectors                 reciprocal lattice vectors
     6.253277240 -0.002745624  0.000493409     0.159915364  0.000568846  0.013086122
    -0.022520901  6.280363738  0.002206831     0.000068605  0.159220885  0.016528507
    -1.657377613 -2.111304728 20.345305013    -0.000003886 -0.000017284  0.049149279
  length of vectors
     6.253277862  6.280404504 20.521597021     0.160450908  0.160076501  0.049149282

VASP's OUTCAR for polymorph S4, relaxed in r2SCAN+D4
  FREE ENERGIE OF THE ION-ELECTRON SYSTEM (eV)
  ---------------------------------------------------
  free  energy   TOTEN  =      -477.20916678 eV
  energy  without entropy=     -477.18892861  energy(sigma->0) =     -477.19904770
  Edisp (eV):   -1.69634
  in kB      -2.73030    -2.48732    -0.90363     0.05394     0.14067     0.01439
  external pressure =       -2.04 kB  Pullay stress =        0.00 kB
 VOLUME and BASIS-vectors are now :
 -----------------------------------------------------------------------------
  energy-cutoff  :      600.00
  volume of cell :      803.69
      direct lattice vectors                 reciprocal lattice vectors
     6.260794034 -0.001725695 -0.000426221     0.159725187  0.000537107  0.013068082
    -0.021521404  6.289444215  0.004545974     0.000044940  0.158984847  0.016418489
    -1.662674704 -2.107154094 20.408717073     0.000003326 -0.000035402  0.048995286
  length of vectors
     6.260794286  6.289482680 20.584467885     0.160259785  0.159830380  0.048995299

VASP's OUTCAR for polymorph S4, relaxed in r2SCAN+rVV10
  FREE ENERGIE OF THE ION-ELECTRON SYSTEM (eV)
  ---------------------------------------------------
  free  energy   TOTEN  =      -466.66941780 eV
  energy  without entropy=     -466.64816808  energy(sigma->0) =     -466.65879294
  in kB      -2.82948    -2.43479    -1.41977    -0.07898     0.10170    -0.03485
  external pressure =       -2.23 kB  Pullay stress =        0.00 kB
 VOLUME and BASIS-vectors are now :
 -----------------------------------------------------------------------------
  energy-cutoff  :      600.00
  volume of cell :      784.90
      direct lattice vectors                 reciprocal lattice vectors
     6.243241843 -0.001077030  0.000546149     0.160172116  0.000478958  0.013291963
    -0.018654450  6.263623977 -0.000909652     0.000026074  0.159654501  0.016787670
    -1.659349102 -2.110267326 20.071692493    -0.000004357  0.000007223  0.049821808
  length of vectors
     6.243241960  6.263651821 20.250419926     0.160723403  0.160534688  0.049821809

VASP's OUTCAR for RbCl, relaxed in r2SCAN+D3(BJ)
  FREE ENERGIE OF THE ION-ELECTRON SYSTEM (eV)
  ---------------------------------------------------
  free  energy   TOTEN  =       -26.81256480 eV
  energy  without entropy=      -26.81256480  energy(sigma->0) =      -26.81256480
 Edisp (eV)   -0.17665
  in kB      -0.22601    -0.22601    -0.22601    -0.00000     0.00000    -0.00000
  external pressure =       -0.23 kB  Pullay stress =        0.00 kB
 VOLUME and BASIS-vectors are now :
 -----------------------------------------------------------------------------
  energy-cutoff  :      600.00
  volume of cell :       70.70
      direct lattice vectors                 reciprocal lattice vectors
     0.000000000  3.281880708  3.281880708    -0.152351668  0.152351668  0.152351668
     3.281880708  0.000000000  3.281880708     0.152351668 -0.152351668  0.152351668
     3.281880708  3.281880708  0.000000000     0.152351668  0.152351668 -0.152351668
  length of vectors
     4.641280207  4.641280207  4.641280207     0.263880830  0.263880830  0.263880830

VASP's OUTCAR for RbCl, relaxed in r2SCAN+D4
  FREE ENERGIE OF THE ION-ELECTRON SYSTEM (eV)
  ---------------------------------------------------
  free  energy   TOTEN  =       -26.71771212 eV
  energy  without entropy=      -26.71771212  energy(sigma->0) =      -26.71771212
  Edisp (eV):   -0.07987
  in kB      -0.63331    -0.63331    -0.63331     0.00000    -0.00000     0.00000
  external pressure =       -0.63 kB  Pullay stress =        0.00 kB
 VOLUME and BASIS-vectors are now :
 -----------------------------------------------------------------------------
  energy-cutoff  :      600.00
  volume of cell :       71.78
      direct lattice vectors                 reciprocal lattice vectors
     0.000000000  3.298571847  3.298571847    -0.151580752  0.151580752  0.151580752
     3.298571847  0.000000000  3.298571847     0.151580752 -0.151580752  0.151580752
     3.298571847  3.298571847  0.000000000     0.151580752  0.151580752 -0.151580752
  length of vectors
     4.664885042  4.664885042  4.664885042     0.262545563  0.262545563  0.262545563

VASP's OUTCAR for RbCl, relaxed in r2SCAN+rVV10
  FREE ENERGIE OF THE ION-ELECTRON SYSTEM (eV)
  ---------------------------------------------------
  free  energy   TOTEN  =       -26.12960870 eV
  energy  without entropy=      -26.12960870  energy(sigma->0) =      -26.12960870
  in kB      -0.24922    -0.24922    -0.24922    -0.00000     0.00000     0.00000
  external pressure =       -0.25 kB  Pullay stress =        0.00 kB
 VOLUME and BASIS-vectors are now :
 -----------------------------------------------------------------------------
  energy-cutoff  :      600.00
  volume of cell :       70.36
      direct lattice vectors                 reciprocal lattice vectors
    -0.000000000  3.276727248  3.276727248    -0.152591279  0.152591279  0.152591279
     3.276727248 -0.000000000  3.276727248     0.152591279 -0.152591279  0.152591279
     3.276727248  3.276727248 -0.000000000     0.152591279  0.152591279 -0.152591279
  length of vectors
     4.633992114  4.633992114  4.633992114     0.264295847  0.264295847  0.264295847

VASP's OUTCAR for O, relaxed in r2SCAN+D3(BJ)
  FREE ENERGIE OF THE ION-ELECTRON SYSTEM (eV)
  ---------------------------------------------------
  free  energy   TOTEN  =       -48.50830748 eV
  energy  without entropy=      -48.50830748  energy(sigma->0) =      -48.50830748
 Edisp (eV)   -0.17707
  in kB      -2.53713    -2.26119    -2.87772     0.00000     0.00000     0.00000
  external pressure =       -2.56 kB  Pullay stress =        0.00 kB
 VOLUME and BASIS-vectors are now :
 -----------------------------------------------------------------------------
  energy-cutoff  :      600.00
  volume of cell :      143.40
      direct lattice vectors                 reciprocal lattice vectors
     0.000000000  0.000000000 -3.393872901    -0.000000000 -0.000000000 -0.294648630
     0.000000000 -4.025154392  0.000000000    -0.000000000 -0.248437675 -0.000000000
   -10.496980088  0.000000000  0.000000000    -0.095265495 -0.000000000 -0.000000000
  length of vectors
     3.393872901  4.025154392 10.496980088     0.294648630  0.248437675  0.095265495

VASP's OUTCAR for O, relaxed in r2SCAN+D4
  FREE ENERGIE OF THE ION-ELECTRON SYSTEM (eV)
  ---------------------------------------------------
  free  energy   TOTEN  =       -48.51325015 eV
  energy  without entropy=      -48.51325015  energy(sigma->0) =      -48.51325015
  Edisp (eV):   -0.18201
  in kB      -2.52188    -2.25598    -2.84293     0.00000     0.00000     0.00000
  external pressure =       -2.54 kB  Pullay stress =        0.00 kB
 VOLUME and BASIS-vectors are now :
 -----------------------------------------------------------------------------
  energy-cutoff  :      600.00
  volume of cell :      143.39
      direct lattice vectors                 reciprocal lattice vectors
     0.000000000  0.000000000 -3.393872901    -0.000000000 -0.000000000 -0.294648630
     0.000000000 -4.024997761  0.000000000    -0.000000000 -0.248447343 -0.000000000
   -10.496683686  0.000000000  0.000000000    -0.095268185 -0.000000000 -0.000000000
  length of vectors
     3.393872901  4.024997761 10.496683686     0.294648630  0.248447343  0.095268185

VASP's OUTCAR for O, relaxed in r2SCAN+rVV10
  FREE ENERGIE OF THE ION-ELECTRON SYSTEM (eV)
  ---------------------------------------------------
  free  energy   TOTEN  =       -46.54558453 eV
  energy  without entropy=      -46.54558453  energy(sigma->0) =      -46.54558453
  in kB      -2.96158    -3.04977    -2.92140    -0.00000     0.00000     0.00343
  external pressure =       -2.98 kB  Pullay stress =        0.00 kB
 VOLUME and BASIS-vectors are now :
 -----------------------------------------------------------------------------
  energy-cutoff  :      600.00
  volume of cell :      132.56
      direct lattice vectors                 reciprocal lattice vectors
    -3.269423560  0.000000000  0.003055780    -0.305864145  0.000000000  0.000183186
    -0.002359752  0.000000000 -3.940048506    -0.000237219  0.000000000 -0.253803840
    -0.000000000-10.290701296 -0.000000000    -0.000000000 -0.097175107  0.000000000
  length of vectors
     3.269424988  3.940049212 10.290701296     0.305864199  0.253803951  0.097175107

VASP's OUTCAR for O2 gas, relaxed in r2SCAN+D3(BJ)
  FREE ENERGIE OF THE ION-ELECTRON SYSTEM (eV)
  ---------------------------------------------------
  free  energy   TOTEN  =       -12.04109698 eV
  energy  without entropy=      -12.04109698  energy(sigma->0) =      -12.04109698
 Edisp (eV)   -0.00177
  in kB      -0.03931    -0.03340    -0.06119    -0.00003    -0.00231     0.00131
  external pressure =       -0.04 kB  Pullay stress =        0.00 kB
 VOLUME and BASIS-vectors are now :
 -----------------------------------------------------------------------------
  energy-cutoff  :      600.00
  volume of cell :     1634.34
      direct lattice vectors                 reciprocal lattice vectors
    11.284980000 -0.000000000 -0.000000000     0.088613360 -0.000000000 -0.000000000
     0.000000000 11.338940000  0.000000000     0.000000000  0.088191665 -0.000000000
     0.000000000  0.000000000 12.772320000    -0.000000000 -0.000000000  0.078294311
  length of vectors
    11.284980000 11.338940000 12.772320000     0.088613360  0.088191665  0.078294311

VASP's OUTCAR for O2 gas, relaxed in r2SCAN+D4
  FREE ENERGIE OF THE ION-ELECTRON SYSTEM (eV)
  ---------------------------------------------------
  free  energy   TOTEN  =       -12.04110096 eV
  energy  without entropy=      -12.04110096  energy(sigma->0) =      -12.04110096
  Edisp (eV):   -0.00178
  in kB      -0.04021    -0.03439    -0.06167    -0.00006    -0.00224     0.00124
  external pressure =       -0.05 kB  Pullay stress =        0.00 kB
 VOLUME and BASIS-vectors are now :
 -----------------------------------------------------------------------------
  energy-cutoff  :      600.00
  volume of cell :     1634.34
      direct lattice vectors                 reciprocal lattice vectors
    11.284980000 -0.000000000 -0.000000000     0.088613360 -0.000000000 -0.000000000
     0.000000000 11.338940000  0.000000000     0.000000000  0.088191665 -0.000000000
     0.000000000  0.000000000 12.772320000    -0.000000000 -0.000000000  0.078294311
  length of vectors
    11.284980000 11.338940000 12.772320000     0.088613360  0.088191665  0.078294311

VASP's OUTCAR for O2 gas, relaxed in r2SCAN+rVV10
  FREE ENERGIE OF THE ION-ELECTRON SYSTEM (eV)
  ---------------------------------------------------
  free  energy   TOTEN  =       -11.51831383 eV
  energy  without entropy=      -11.51831383  energy(sigma->0) =      -11.51831383
  in kB      -0.04052    -0.03480    -0.06120    -0.00007    -0.00222     0.00103
  external pressure =       -0.05 kB  Pullay stress =        0.00 kB
 VOLUME and BASIS-vectors are now :
 -----------------------------------------------------------------------------
  energy-cutoff  :      600.00
  volume of cell :     1634.34
      direct lattice vectors                 reciprocal lattice vectors
    11.284980000 -0.000000000 -0.000000000     0.088613360 -0.000000000 -0.000000000
     0.000000000 11.338940000  0.000000000     0.000000000  0.088191665 -0.000000000
     0.000000000  0.000000000 12.772320000     0.000000000 -0.000000000  0.078294311
  length of vectors
    11.284980000 11.338940000 12.772320000     0.088613360  0.088191665  0.078294311
